# A swap for S13: RbCu2BO3

Its self-consistent runs, the preliminary ones and those for corrections included. Energies and band edges depend on the cutoff and k-points, and different programs and functionals share no zero. A gap that is reported also takes in k-points off these meshes
| Program | Functional | Cutoff (eV) | Cell | Å³/atom | k-points | Energy (eV) | Band edges on its mesh (eV) | Pressure (GPa) | Largest force (eV/Å) |
| --- | --- | --- | --- | --- | --- | --- | --- | --- | --- |
| Our DFT code | r2scan+rvv10 | 500 | Rb4Cu8B4O12 | 16.562 | 10 | −73603.48081 | 5.5206 7.6852 | −0.139 | 0.1033 |
| Our DFT code | r2scan+rvv10 | 500 | Rb4Cu8B4O12 | 16.464 | 10 | −73603.48346 | 5.5799 7.7567 | 0.000 | 0.0079 |
| Our DFT code | r2scan+rvv10 | 500 | Rb4Cu8B4O12 | 16.464 | 28 | −73603.48342 | 5.5799 7.7567 | 0.000 | 0.0078 |
| Our DFT code | r2scan+rvv10 | 500 | Rb12Cu24B12O36 | 16.464 | 4 | −220808.60952 | 5.8031 7.5925 | 0.090 | 0.0203 |
| Our DFT code | r2scan+rvv10 (spin) | 500 | Rb12Cu24B12O36 | 16.464 | 4 | −220808.60952 | 5.8031 7.5925 | 0.090 | 0.0203 |
| Our DFT code | r2scan+rvv10 | 500 | Cu24Rb12B12O36 | 16.464 | 4 | −220808.85947 | 5.7331 7.6506 | −0.020 | 0.0072 |
| Our DFT code | r2scan+rvv10 (spin) | 500 | Cu24Rb12B12O36 | 16.464 | 4 | −220808.85947 | 5.7331 7.6506 | −0.020 | 0.0072 |
| Our DFT code | r2scan+rvv10 | 500 | Cu24Rb12B12O36 | 16.464 | 4 | −220808.22064 | 5.8015 7.6533 | 0.126 | 0.0131 |
| Our DFT code | r2scan+rvv10 (spin) | 500 | Cu24Rb12B12O36 | 16.464 | 4 | −220808.22064 | 5.8015 7.6533 | 0.126 | 0.0131 |
| Our DFT code | r2scan+rvv10 | 500 | Rb12Cu24B12O36 | 16.464 | 4 | −220808.59430 | 5.6238 7.7086 | 0.231 | 0.0254 |
| Our DFT code | r2scan+rvv10 (spin) | 500 | Rb12Cu24B12O36 | 16.464 | 4 | −220808.59430 | 5.6238 7.7086 | 0.231 | 0.0253 |
| Our DFT code | r2scan+rvv10 | 500 | Rb4Cu8B4O12 | 16.464 | 19 | −73603.48344 | 5.5799 7.7567 | 0.000 | 0.0079 |
| Our DFT code | r2scan+rvv10 | 500 | Rb4Cu8B4O12 | 16.464 | 10 | −73603.48346 | 5.5799 7.7567 |  |  |
| Our DFT code | r2scan+rvv10 | 500 | Rb4Cu8B4O12 | 16.464 | 10 | −73603.48324 | 5.5799 7.7568 | 0.001 | 0.0079 |
| Our DFT code | r2scan+rvv10 | 500 | Rb12Cu24B12O36 | 16.464 | 7 | −220808.60992 | 5.8030 7.5925 | 0.089 | 0.0202 |
| Our DFT code | r2scan+rvv10 | 500 | Rb12Cu24B12O36 | 16.464 | 7 | −220808.59465 | 5.6238 7.7086 | 0.231 | 0.0252 |
| Our DFT code | r2scan+rvv10 | 500 | Rb12Cu24B12O36 | 16.464 | 4 | −220810.44953 | 5.5782 7.7554 | −0.006 | 0.0049 |
